# A search for the whole electrode reaction for F1-1: CsAl3HgH12

Its self-consistent runs, the preliminary ones and those for corrections included. Energies and band edges depend on the cutoff and k-points, and different programs and functionals share no zero
| Program | Functional | Cutoff (eV) | Cell | Å³/atom | k-points | Energy (eV) | Pressure (GPa) | Largest force (eV/Å) |
| --- | --- | --- | --- | --- | --- | --- | --- | --- |
| VASP | r2scan+rvv10 (spin) | 500 | H2 | 11.780 | 30 | −6.81535 |  | 0.0908 |
| VASP | r2scan+rvv10 | 600 | H2 | 12.342 | 18 | −6.82594 | −0.005 | 0.0026 |
| VASP | r2scan+rvv10 | 600 | H2 | 92.855 | 18 | −6.81724 | 0.263 | 0.1969 |
| VASP | r2scan+rvv10 | 600 | H2 | 10.132 | 6 | −6.82784 | −0.079 | 0.0261 |
| VASP | r2scan+rvv10 | 600 | H2 | 13.816 | 22 | −6.82545 | −0.001 | 0.0009 |
| VASP | r2scan+rvv10 | 600 | H2 | 12.010 | 18 | −6.82565 | −0.008 | 0.0040 |
| VASP | r2scan+rvv10 | 600 | H2 | 12.010 | 75 | −6.82583 | −0.173 | 0.0041 |
| VASP | r2scan+rvv10 (spin) | 500 | Al2H6 | 8.595 | 13 | −34.39254 |  | 0.0650 |
| VASP | r2scan+rvv10 | 600 | Al2H6 | 8.174 | 13 | −34.44717 | 0.029 | 0.0053 |
| VASP | r2scan+rvv10 | 600 | Al2H6 | 8.174 | 44 | −34.44809 | −0.131 | 0.0048 |
| VASP | r2scan+rvv10 (spin) | 500 | Cs3Hg33 | 29.489 | 2 | −1689.34944 |  | 0.1146 |
| VASP | r2scan+rvv10 | 600 | Cs3Hg33 | 28.183 | 4 | −1689.93696 | −0.066 | 0.0056 |
| VASP | r2scan+rvv10 (spin) | 500 | Cs3Hg33 | 28.183 | 6 | −1689.70098 |  | 0.0107 |
| VASP | r2scan+rvv10 | 500 | Cs3Hg33 | 28.183 | 6 | −1689.70096 |  | 0.0126 |
| VASP | r2scan+rvv10 | 600 | Cs3Hg33 | 28.183 | 8 | −1689.99333 | −0.075 | 0.0148 |
| VASP | r2scan+rvv10 (spin) | 500 | Cs2Al2H8 | 18.777 | 8 | −96.74796 |  | 0.0434 |
| VASP | r2scan+rvv10 | 600 | Cs2Al2H8 | 18.314 | 5 | −96.77578 | 0.009 | 0.0005 |
| VASP | r2scan+rvv10 | 600 | Cs2Al2H8 | 18.314 | 20 | −96.78019 | −0.051 | 0.0012 |
| VASP | r2scan+rvv10 (spin) | 500 | Li3Al2 | 16.378 | 13 | −26.30710 |  | 0.3037 |
| VASP | r2scan+rvv10 | 600 | Li3Al2 | 16.043 | 16 | −26.46804 | −0.002 | 0.0063 |
| VASP | r2scan+rvv10 | 600 | Li3Al2 | 16.043 | 72 | −26.45002 | 0.024 | 0.0553 |
| VASP | r2scan+rvv10 (spin) | 500 | Li1H1 | 8.104 | 20 | −8.42751 |  | 0.0000 |
| VASP | r2scan+rvv10 | 600 | Li1H1 | 8.014 | 16 | −8.43561 | 0.008 | 0.0000 |
| VASP | r2scan+rvv10 | 600 | Li1H1 | 8.014 | 56 | −8.43626 | −0.307 | 0.0000 |
| VASP | r2scan+rvv10 (spin) | 500 | Li3Hg1 | 17.050 | 12 | −61.99606 |  | 0.0000 |
| VASP | r2scan+rvv10 | 600 | Li3Hg1 | 17.019 | 18 | −61.98620 | 0.031 | 0.0000 |
| VASP | r2scan+rvv10 | 600 | Li3Hg1 | 17.032 | 18 | −61.98630 | 0.006 | 0.0000 |
| VASP | r2scan+rvv10 | 600 | Li3Hg1 | 17.032 | 163 | −61.97767 | −0.163 | 0.0000 |
| VASP | r2scan+rvv10 (spin) | 500 | Cs1 | 122.477 | 7 | −26.31338 |  | 0.0000 |
| VASP | r2scan+rvv10 | 600 | Cs1 | 118.096 | 16 | −26.23543 | −0.000 | 0.0000 |
| VASP | r2scan+rvv10 | 600 | Cs1 | 118.096 | 47 | −26.24670 | −0.007 | 0.0000 |
| VASP | r2scan+rvv10 (spin) | 500 | Al3Hg1Li4 | 16.186 | 9 | −87.26252 |  | 0.0635 |
| VASP | r2scan+rvv10 | 600 | Al3Hg1Li4 | 15.951 | 15 | −87.09480 | 0.025 | 0.0114 |
| VASP | r2scan+rvv10 | 600 | Al3Hg1Li4 | 15.951 | 50 | −87.08162 | −0.193 | 0.0401 |
